# More states and competing phases in DFT: Sr6Eu3Mn2CoCl24

DFT here is VASP in r²SCAN+rVV10.

Sr5MnCl12, as DFT relaxed it:
P-1; a 8.747, b 8.827, c 11.970, α 98.7, β 99.1, γ 94.3
Sr 2i 0.036 0.361 0.810
Sr 2i 0.464 0.124 0.699
Sr 2i 0.221 0.889 0.943
Sr 2i 0.262 0.597 0.547
Sr 2i 0.344 0.346 0.163
Mn 2i 0.866 0.871 0.626
Cl 2i 0.042 0.310 0.534
Cl 2i 0.745 0.990 0.800
Cl 2i 0.292 0.962 0.482
Cl 2i 0.987 0.674 0.749
Cl 2i 0.082 0.180 0.990
Cl 2i 0.898 0.953 0.287
Cl 2i 0.715 0.363 0.692
Cl 2i 0.205 0.570 0.018
Cl 2i 0.545 0.826 0.047
Cl 2i 0.387 0.324 0.430
Cl 2i 0.617 0.186 0.247
Cl 2i 0.353 0.432 0.751
Sr has 8 or 9 Cl at 2.87–3.42 Å; Mn has 6 Cl at 2.47–2.63 Å.

The relaxation of Sr5MnCl12 on the coarser k-mesh, printed by the script:
step   energy/eV  volume/Å³  force/(eV/Å)  pressure/GPa  cycles
   1  -462.22662     891.56        0.0908         0.423      23
   2  -462.21171    909.506        0.0929        -0.297      13
   3  -462.24226    897.441        0.0086          0.09      13

VASP's OSZICAR for Sr5MnCl12, on the final 3×3×2 k-mesh:
       N       E                     dE             d eps       ncg     rms          rms(c)
DAV:   1     0.405265005723E+04    0.40527E+04   -0.13678E+05  8280   0.165E+03
DAV:   2     0.595535729523E+02   -0.39931E+04   -0.38073E+04 12968   0.590E+02
DAV:   3    -0.545788049452E+03   -0.60534E+03   -0.59495E+03 13744   0.269E+02
DAV:   4    -0.578812982826E+03   -0.33025E+02   -0.32812E+02 14992   0.735E+01
DAV:   5    -0.579747843589E+03   -0.93486E+00   -0.92482E+00 12936   0.111E+01
DAV:   6    -0.579855651685E+03   -0.10781E+00   -0.10690E+00 14504   0.327E+00    0.310E+01
DAV:   7    -0.467795565616E+03    0.11206E+03   -0.46633E+01 13368   0.391E+01    0.143E+01
DAV:   8    -0.464460185515E+03    0.33354E+01   -0.67889E+00 13288   0.135E+01    0.162E+01
DAV:   9    -0.463564043587E+03    0.89614E+00   -0.13355E+00 13536   0.559E+00    0.146E+01
DAV:  10    -0.462177704982E+03    0.13863E+01   -0.33984E+00 12800   0.895E+00    0.774E+00
DAV:  11    -0.462166161314E+03    0.11544E-01   -0.17088E+00 13392   0.460E+00    0.316E+00
DAV:  12    -0.462208440186E+03   -0.42279E-01   -0.11338E-01 13376   0.175E+00    0.293E+00
DAV:  13    -0.462247304527E+03   -0.38864E-01   -0.89858E-02 12216   0.121E+00    0.132E+00
DAV:  14    -0.462253309911E+03   -0.60054E-02   -0.25270E-02 12616   0.678E-01    0.672E-01
DAV:  15    -0.462253876676E+03   -0.56677E-03   -0.29231E-03 13696   0.212E-01    0.553E-01
DAV:  16    -0.462254353383E+03   -0.47671E-03   -0.99236E-04 12552   0.243E-01    0.340E-01
DAV:  17    -0.462254839514E+03   -0.48613E-03   -0.25826E-03 11808   0.288E-01    0.121E-01
DAV:  18    -0.462254742678E+03    0.96836E-04   -0.61535E-04 12944   0.110E-01    0.104E-01
DAV:  19    -0.462254655927E+03    0.86751E-04   -0.18296E-04 11856   0.800E-02    0.659E-02
DAV:  20    -0.462254567532E+03    0.88395E-04   -0.37822E-05  8128   0.740E-02    0.430E-02
DAV:  21    -0.462254527196E+03    0.40336E-04   -0.19189E-04 11488   0.744E-02    0.274E-02
DAV:  22    -0.462254535308E+03   -0.81122E-05   -0.76948E-05  8968   0.330E-02
   1 F= -.46225454E+03 E0= -.46225454E+03  d E =-.190140E-45  mag=    10.0000

Sr6MnCl14, as DFT relaxed it:
Ccce (origin choice 1); a 6.953, b 47.549, c 6.953, α 90.0, β 90.0, γ 90.0
Sr 8f 0.000 0.932 0.500
Sr 8f 0.000 0.140 0.000
Sr 8f 0.000 0.213 0.500
Mn 4a 0.500 0.000 0.500
Cl 16i 0.681 0.033 0.681
Cl 16i 0.258 0.896 0.258
Cl 16i 0.751 0.177 0.248
Cl 8h 0.750 0.750 0.249
Sr has 8 Cl at 2.95–3.08 Å; Mn has 4 Cl at 2.39 Å.

The relaxation of Sr6MnCl14 on the coarser k-mesh, printed by the script:
step   energy/eV  volume/Å³  force/(eV/Å)  pressure/GPa  cycles
   1   -541.5304   1138.547        0.1246         0.375      26
   2  -541.52635    1161.47        0.1279        -0.402      15
   3  -541.55445   1149.289        0.0183         0.072      14

VASP's OSZICAR for Sr6MnCl14, on the final 4×4×1 k-mesh:
       N       E                     dE             d eps       ncg     rms          rms(c)
DAV:   1     0.457615557244E+04    0.45762E+04   -0.15699E+05  8496   0.163E+03
DAV:   2     0.720080796746E+02   -0.45041E+04   -0.43092E+04 13252   0.542E+02
DAV:   3    -0.632895873482E+03   -0.70490E+03   -0.69304E+03 13724   0.272E+02
DAV:   4    -0.677449702587E+03   -0.44554E+02   -0.44242E+02 15544   0.733E+01
DAV:   5    -0.678516902877E+03   -0.10672E+01   -0.10504E+01 13744   0.105E+01
DAV:   6    -0.678656041508E+03   -0.13914E+00   -0.13778E+00 15240   0.340E+00    0.342E+01
DAV:   7    -0.547686684841E+03    0.13097E+03   -0.56273E+01 13136   0.370E+01    0.157E+01
DAV:   8    -0.544258770828E+03    0.34279E+01   -0.69208E+00 13376   0.116E+01    0.179E+01
DAV:   9    -0.544077601430E+03    0.18117E+00   -0.60671E-01 14056   0.286E+00    0.175E+01
DAV:  10    -0.543461651910E+03    0.61595E+00   -0.21823E-01 13400   0.173E+00    0.153E+01
DAV:  11    -0.541405183468E+03    0.20565E+01   -0.72227E+00 12336   0.977E+00    0.702E+00
DAV:  12    -0.541538481656E+03   -0.13330E+00   -0.22524E+00 14128   0.424E+00    0.380E+00
DAV:  13    -0.541561141648E+03   -0.22660E-01   -0.11148E-01 13128   0.152E+00    0.267E+00
DAV:  14    -0.541607354611E+03   -0.46213E-01   -0.57495E-02 12704   0.104E+00    0.106E+00
DAV:  15    -0.541631970599E+03   -0.24616E-01   -0.64690E-02 13392   0.935E-01    0.814E-01
DAV:  16    -0.541634703930E+03   -0.27333E-02   -0.11342E-02 13064   0.341E-01    0.390E-01
DAV:  17    -0.541635782636E+03   -0.10787E-02   -0.17384E-03 13088   0.267E-01    0.198E-01
DAV:  18    -0.541635655408E+03    0.12723E-03   -0.15126E-03 13352   0.249E-01    0.119E-01
DAV:  19    -0.541635497434E+03    0.15797E-03   -0.75490E-04 13224   0.115E-01    0.731E-02
DAV:  20    -0.541635367781E+03    0.12965E-03   -0.23632E-04 12672   0.761E-02    0.534E-02
DAV:  21    -0.541635251401E+03    0.11638E-03   -0.47239E-05  8184   0.779E-02    0.351E-02
DAV:  22    -0.541635050856E+03    0.20055E-03   -0.28993E-04 12152   0.171E-01    0.331E-02
DAV:  23    -0.541635045591E+03    0.52654E-05   -0.52555E-04 12784   0.902E-02    0.242E-02
DAV:  24    -0.541635054309E+03   -0.87188E-05   -0.11596E-04  9496   0.264E-02
   1 F= -.54163505E+03 E0= -.54163505E+03  d E =-.252625E-22  mag=    10.0000

Sr3Mn2Cl10, as DFT relaxed it:
Aea2; a 6.943, b 32.245, c 6.840, α 90.0, β 90.0, γ 90.0
Sr 8b 0.510 0.392 0.308
Sr 4a 0.500 0.000 0.306
Mn 8b 0.099 0.294 0.193
Cl 8b 0.741 0.446 0.051
Cl 8b 0.259 0.445 0.564
Cl 8b 0.389 0.257 0.357
Cl 8b 0.325 0.341 0.994
Cl 8b 0.668 0.341 0.619
Sr has 8 Cl at 2.92–3.12 Å; Mn has 6 Cl at 2.43–2.61 Å.

The relaxation of Sr3Mn2Cl10 on the coarser k-mesh, printed by the script:
step   energy/eV  volume/Å³  force/(eV/Å)  pressure/GPa  cycles
   1  -367.99466    762.774        0.0945         0.261      28
   2  -367.96875     778.13        0.0984        -0.508      14
   3  -368.00812     765.69        0.0108         0.058      15

VASP's OSZICAR for Sr3Mn2Cl10, on the final 4×4×2 k-mesh:
       N       E                     dE             d eps       ncg     rms          rms(c)
DAV:   1     0.430899582803E+04    0.43090E+04   -0.11793E+05 11280   0.172E+03
DAV:   2     0.445948844996E+03   -0.38630E+04   -0.36993E+04 16480   0.806E+02
DAV:   3    -0.335251699239E+03   -0.78120E+03   -0.73678E+03 18864   0.423E+02
DAV:   4    -0.455054363810E+03   -0.11980E+03   -0.11603E+03 19080   0.250E+02
DAV:   5    -0.467556901545E+03   -0.12503E+02   -0.12027E+02 19584   0.746E+01
DAV:   6    -0.469443974481E+03   -0.18871E+01   -0.17996E+01 19720   0.195E+01    0.416E+01
DAV:   7    -0.369512610991E+03    0.99931E+02   -0.11366E+02 17696   0.753E+01    0.152E+01
DAV:   8    -0.369415419618E+03    0.97191E-01   -0.13473E+01 18328   0.212E+01    0.135E+01
DAV:   9    -0.368641949159E+03    0.77347E+00   -0.27448E+00 18592   0.898E+00    0.114E+01
DAV:  10    -0.368049623277E+03    0.59233E+00   -0.19662E+00 17800   0.673E+00    0.669E+00
DAV:  11    -0.367990962312E+03    0.58661E-01   -0.14619E+00 18048   0.567E+00    0.311E+00
DAV:  12    -0.368041064763E+03   -0.50102E-01   -0.21194E-01 18104   0.328E+00    0.273E+00
DAV:  13    -0.368050159420E+03   -0.90947E-02   -0.21346E-02 18280   0.173E+00    0.163E+00
DAV:  14    -0.368060576783E+03   -0.10417E-01   -0.33161E-02 17264   0.141E+00    0.884E-01
DAV:  15    -0.368059136310E+03    0.14405E-02   -0.13808E-02 17576   0.108E+00    0.269E-01
DAV:  16    -0.368058609888E+03    0.52642E-03   -0.28222E-03 18024   0.482E-01    0.192E-01
DAV:  17    -0.368056784771E+03    0.18251E-02   -0.14275E-03 17968   0.427E-01    0.136E-01
DAV:  18    -0.368055550518E+03    0.12343E-02   -0.21575E-03 17360   0.391E-01    0.103E-01
DAV:  19    -0.368055101917E+03    0.44860E-03   -0.15235E-03 18208   0.392E-01    0.692E-02
DAV:  20    -0.368055015704E+03    0.86213E-04   -0.25270E-04 13576   0.134E-01    0.469E-02
DAV:  21    -0.368054830045E+03    0.18566E-03   -0.73300E-05 11448   0.181E-01    0.365E-02
DAV:  22    -0.368054684574E+03    0.14547E-03   -0.37510E-04 15224   0.231E-01    0.496E-02
DAV:  23    -0.368054811677E+03   -0.12710E-03   -0.52495E-04 16256   0.919E-02    0.398E-02
DAV:  24    -0.368054827094E+03   -0.15416E-04   -0.83580E-06  8360   0.471E-02    0.280E-02
DAV:  25    -0.368054828139E+03   -0.10456E-05   -0.56749E-06  8256   0.504E-02
   1 F= -.36805483E+03 E0= -.36805483E+03  d E =-.786438E-35  mag=    20.0001

Sr5CoCl12, as DFT relaxed it:
P4/nbm (origin choice 1); a 6.954, b 6.954, c 20.068, α 90.0, β 90.0, γ 90.0
Sr 2b 0.000 0.000 0.500
Sr 4h 0.000 0.500 0.327
Sr 4g 0.500 0.500 0.845
Co 2c 0.500 0.000 0.000
Cl 8m 0.748 0.248 0.587
Cl 8m 0.259 0.759 0.240
Cl 8m 0.826 0.674 0.925
Sr has 8 Cl at 2.94–3.09 Å; Co has 4 Cl at 2.28 Å.

The relaxation of Sr5CoCl12 on the coarser k-mesh, printed by the script:
step   energy/eV  volume/Å³  force/(eV/Å)  pressure/GPa  cycles
   1  -454.18426    962.448         0.156          0.34      25
   2   -454.1759    981.825         0.161        -0.482      16
   3  -454.20802    970.532        0.0243         0.074      13

VASP's OSZICAR for Sr5CoCl12, on the final 4×4×1 k-mesh:
       N       E                     dE             d eps       ncg     rms          rms(c)
DAV:   1     0.267674042217E+04    0.26767E+04   -0.15540E+05  8664   0.181E+03
DAV:   2    -0.994998230269E+02   -0.27762E+04   -0.26320E+04  8232   0.594E+02
DAV:   3    -0.557727012623E+03   -0.45823E+03   -0.45478E+03  9128   0.279E+02
DAV:   4    -0.581427285528E+03   -0.23700E+02   -0.23491E+02  8280   0.496E+01
DAV:   5    -0.583277066621E+03   -0.18498E+01   -0.18293E+01  8960   0.198E+01
DAV:   6    -0.583463043358E+03   -0.18598E+00   -0.18260E+00  7600   0.325E+00    0.475E+01
DAV:   7    -0.457253847255E+03    0.12621E+03   -0.15853E+02  8496   0.120E+02    0.261E+01
DAV:   8    -0.456044440806E+03    0.12094E+01   -0.27967E+01  9000   0.747E+01    0.187E+01
DAV:   9    -0.455603760401E+03    0.44068E+00   -0.22159E+00  8648   0.113E+01    0.166E+01
DAV:  10    -0.454041543738E+03    0.15622E+01   -0.59908E+00  7728   0.202E+01    0.968E+00
DAV:  11    -0.454085090829E+03   -0.43547E-01   -0.50032E+00  8056   0.888E+00    0.432E+00
DAV:  12    -0.454166966810E+03   -0.81876E-01   -0.38192E-01  8312   0.327E+00    0.459E+00
DAV:  13    -0.454153809390E+03    0.13157E-01   -0.24024E-02  8280   0.139E+00    0.430E+00
DAV:  14    -0.454158168824E+03   -0.43594E-02   -0.65057E-03  8328   0.856E-01    0.345E+00
DAV:  15    -0.454278858122E+03   -0.12069E+00   -0.36605E-01  6640   0.317E+00    0.768E+00
DAV:  16    -0.454270507583E+03    0.83505E-02   -0.40593E-02  8376   0.174E+00    0.417E+00
DAV:  17    -0.454270185713E+03    0.32187E-03   -0.29507E-03  8072   0.305E-01    0.354E+00
DAV:  18    -0.454270532036E+03   -0.34632E-03   -0.41697E-04  7736   0.154E-01    0.308E+00
DAV:  19    -0.454270484910E+03    0.47126E-04   -0.90963E-03  6872   0.628E-01    0.840E-01
DAV:  20    -0.454270289952E+03    0.19496E-03   -0.88210E-03  8008   0.357E-01    0.358E-01
DAV:  21    -0.454270275242E+03    0.14710E-04   -0.77967E-04  7936   0.136E-01    0.417E-01
DAV:  22    -0.454270317944E+03   -0.42702E-04   -0.21986E-04  7376   0.148E-01    0.648E-01
DAV:  23    -0.454270118380E+03    0.19956E-03   -0.68169E-04  7328   0.228E-01    0.132E-01
DAV:  24    -0.454270076594E+03    0.41786E-04   -0.20268E-04  7016   0.129E-01    0.914E-02
DAV:  25    -0.454270052681E+03    0.23913E-04   -0.85221E-05  4880   0.495E-02    0.706E-02
DAV:  26    -0.454270035829E+03    0.16852E-04   -0.69869E-06  3752   0.546E-02    0.845E-02
DAV:  27    -0.454269990670E+03    0.45159E-04   -0.59116E-05  5232   0.150E-01    0.922E-02
DAV:  28    -0.454269989483E+03    0.11868E-05   -0.10751E-04  5664   0.451E-02
   1 F= -.45426999E+03 E0= -.45426999E+03  d E =-.895245E-82  mag=     6.0000
